# Self-consistent phonons for As2O5: ErAs3O9

Its self-consistent runs, the preliminary ones and those for corrections included. Energies and band edges depend on the cutoff and k-points, and different programs and functionals share no zero. A gap that is reported also takes in k-points off these meshes
| Program | Functional | Cutoff (eV) | Cell | Å³/atom | k-points | Energy (eV) | Band edges on its mesh (eV) | Pressure (GPa) | Largest force (eV/Å) |
| --- | --- | --- | --- | --- | --- | --- | --- | --- | --- |
| Our DFT code | r2scan+rvv10 | 500 | As8O20 | 12.108 | 12 | −50254.72298 | 5.2497 7.8788 | −0.633 | 0.0717 |
| Our DFT code | r2scan+rvv10 | 500 | As8O20 | 12.072 | 12 | −50254.72631 | 5.2905 7.9553 | 0.003 | 0.0074 |
| Our DFT code | r2scan+rvv10 | 500 | As8O20 | 12.072 | 28 | −50254.72624 | 5.2905 7.9553 | 0.004 | 0.0075 |
| Our DFT code | r2scan+rvv10 | 500 | As8O20 | 12.072 | 16 | −50254.72626 | 5.2800 8.1631 | 0.004 | 0.0075 |
| Our DFT code | r2scan+rvv10 | 500 | As16O40 | 12.100 | 8 | −100493.49129 | 5.9009 7.3754 | −9.687 | 5.1564 |
| Our DFT code | r2scan+rvv10 | 500 | As16O40 | 12.100 | 8 | −100502.55771 | 5.7959 7.9223 | 2.776 | 5.5756 |
| Our DFT code | r2scan+rvv10 | 500 | As16O40 | 12.100 | 8 | −100502.30073 | 5.7525 7.7037 | 1.972 | 6.5453 |
| Our DFT code | r2scan+rvv10 | 500 | As16O40 | 12.100 | 8 | −100502.67895 | 5.4912 7.8643 | 1.026 | 4.6687 |
| Our DFT code | r2scan+rvv10 | 500 | As16O40 | 12.100 | 8 | −100501.13962 | 5.7644 7.7388 | −1.402 | 6.9817 |
| Our DFT code | r2scan+rvv10 | 500 | As16O40 | 12.100 | 8 | −100501.36877 | 6.0499 7.8278 | 1.894 | 5.6293 |
| Our DFT code | r2scan+rvv10 | 500 | As16O40 | 12.100 | 8 | −100502.56154 | 5.7442 7.6839 | −0.164 | 6.1727 |
| Our DFT code | r2scan+rvv10 | 500 | As16O40 | 12.100 | 8 | −100501.87696 | 5.7483 7.5913 | −3.111 | 5.9467 |
| Our DFT code | r2scan+rvv10 | 500 | As16O40 | 12.100 | 8 | −100503.31166 | 6.2883 7.8674 | −0.269 | 5.4798 |
| Our DFT code | r2scan+rvv10 | 500 | As16O40 | 12.100 | 8 | −100500.91756 | 5.6290 7.7815 | −0.871 | 6.1547 |
| Our DFT code | r2scan+rvv10 | 500 | As16O40 | 12.100 | 8 | −100501.84218 | 6.1185 7.8863 | 2.065 | 6.3211 |
| Our DFT code | r2scan+rvv10 | 500 | As16O40 | 12.100 | 8 | −100500.84433 | 5.5623 7.9722 | 3.050 | 4.4053 |
| Our DFT code | r2scan+rvv10 | 500 | As16O40 | 12.100 | 8 | −100501.14442 | 5.8985 7.8464 | 0.775 | 5.1465 |
| Our DFT code | r2scan+rvv10 | 500 | As16O40 | 12.100 | 8 | −100499.13638 | 5.6601 7.3607 | −4.817 | 5.8320 |
